# The filling of voids for S4: Sr2HSN

Its self-consistent runs, the preliminary ones and those for corrections included. Energies and band edges depend on the cutoff and k-points, and different programs and functionals share no zero
| Program | Functional | Cutoff (eV) | Cell | Å³/atom | k-points | Energy (eV) | Pressure (GPa) | Largest force (eV/Å) |
| --- | --- | --- | --- | --- | --- | --- | --- | --- |
| VASP | r2scan+rvv10 (spin) | 500 | Sr4N2H6S2 | 15.705 | 12 | −147.97115 |  | 0.7212 |
| VASP | r2scan+rvv10 | 600 | Sr4N2H6S2 | 15.461 | 12 | −148.06569 | −0.025 | 0.0060 |
| VASP | r2scan+rvv10 | 600 | Sr4N2H6S2 | 15.461 | 33 | −148.06942 | −0.043 | 0.0047 |
| VASP | r2scan+rvv10 (spin) | 500 | Sr4H8 | 14.880 | 12 | −113.68994 |  | 0.0413 |
| VASP | r2scan+rvv10 | 600 | Sr4H8 | 14.653 | 10 | −113.72407 | −0.007 | 0.0035 |
| VASP | r2scan+rvv10 | 600 | Sr4H8 | 14.653 | 28 | −113.72440 | −0.083 | 0.0036 |
| VASP | r2scan+rvv10 (spin) | 500 | Sr1S1 | 27.654 | 10 | −32.35465 |  | 0.0000 |
| VASP | r2scan+rvv10 | 600 | Sr1S1 | 27.255 | 8 | −32.35205 | −0.009 | 0.0000 |
| VASP | r2scan+rvv10 | 600 | Sr1S1 | 27.255 | 20 | −32.35775 | −0.011 | 0.0000 |
| VASP | r2scan+rvv10 (spin) | 500 | Sr2H8N4 | 11.722 | 8 | −111.57019 |  | 0.1142 |
| VASP | r2scan+rvv10 | 600 | Sr2H8N4 | 11.521 | 5 | −111.62005 | 0.017 | 0.0044 |
| VASP | r2scan+rvv10 | 600 | Sr2H8N4 | 11.521 | 20 | −111.62368 | −0.123 | 0.0063 |
| VASP | r2scan+rvv10 (spin) | 500 | Sr4H16N8 | 11.622 | 8 | −223.18995 |  | 0.1249 |
| VASP | r2scan+rvv10 | 600 | Sr4H16N8 | 11.266 | 6 | −223.31388 | −0.005 | 0.0240 |
| VASP | r2scan+rvv10 | 600 | Sr4H16N8 | 11.266 | 24 | −223.32096 | −0.147 | 0.0217 |
| VASP | r2scan+rvv10 | 600 | Sr4N2H6S2 | 15.461 | 20 | −148.06939 | −0.043 | 0.0050 |
